# Thermal expansion and heat capacity: ScTl8FeBr12Cl2, polymorph S721

The nominal charges in ScTl8FeBr12Cl2 are Sc +3, Tl +1, Fe +3, Br -1 and Cl -1.

Thermal expansion and heat capacity of polymorph S721, from harmonic phonons in the learned potential
| At 300 K | Value | Error bar | The bar covers |
| --- | --- | --- | --- |
| Volume expansion, first order (10⁻⁶/K) | 97.9 | ±17.0 | supercell, mesh and strain; the two theories |
| Volume expansion, quasi-harmonic over volume (10⁻⁶/K) | 85.9 | ±15.2 | the two theories; the fit's range |
| Grüneisen parameter, αBV/Cv | 1.37 | ±0.24 | supercell, mesh and strain; the two theories |
| Cp (J/(K mol of atoms)) | 25.79 | ±0.44 | supercell, mesh and strain; the expansion's bar |
| Vibrational entropy (J/(K mol of atoms)) | 53.07 | ±0.12 | supercell, mesh and strain |
| Static bulk modulus (GPa) | 18.2 | ±0.1 | supercell, mesh and strain |
| Bulk modulus, quasi-harmonic over volume (GPa) | 17.8 | ±1.3 | the fit's range |
| Cp (J/(g K)) | 0.224 | ±0.004 | supercell, mesh and strain; the expansion's bar |
| Debye temperature of the hot limit, from the mean square frequency (K) | 201 | not calculated | nothing |

Linear expansion of S721 at 300 K, to first order (10⁻⁶/K)
| Run | Along a | Along b | Along c | Least principal value | Middle | Greatest |
| --- | --- | --- | --- | --- | --- | --- |
| Main | 23.5 | 36.2 | 46.8 | −11.3 | 47.6 | 61.7 |
| Repeated with other settings | 37.9 | 43.5 | 22.1 | −4.5 | 35.0 | 79.4 |

Against temperature
| T (K) | Volume expansion, first order (10⁻⁶/K) | Volume expansion, quasi-harmonic over volume (10⁻⁶/K) | Cp, first order (J/(g K)) | Bulk modulus, quasi-harmonic over volume (GPa) |
| --- | --- | --- | --- | --- |
| 100 | 89.6 | 91.1 | 0.188 | 17.8 |
| 200 | 96.4 | 91.3 | 0.214 | 17.7 |
| 300 | 97.9 | 85.9 | 0.224 | 17.8 |
| 400 | 98.5 | 79.4 | 0.230 | 18.1 |

Sources of the error bar on the first-order volume expansion of S721, added in quadrature
| Source | Arithmetic | Change (10⁻⁶/K) |
| --- | --- | --- |
| supercell, mesh and strain | 109.84 − 97.95 | 11.89 |
| the two theories | 85.86 − 97.95 | −12.09 |

Limits and warnings
No bar covers anharmonicity beyond the quasi-harmonic level or the functional's error. Over all directions, the two runs' linear expansions of S721 differ by up to 49.4 × 10⁻⁶/K, or 68% of the range of the main run's principal values, so the anisotropy isn't resolved.
With the force constants interpolated between the supercell's own wave vectors, S721 has imaginary modes down to 0.12i THz, which are left out of any sum that meets them. At q = (0, 0, −1/3) in the conventional cell's reciprocal axes, interpolation gives 0.12i THz, and a supercell that holds that wave vector gives 0.19 THz. So that mode is an artefact of the interpolation.
The potential has no spins, so magnetic order, its heat capacity and its coupling to the lattice are left out.
In S721 47% of the rms force at 300 K isn't harmonic, so its values at that temperature and above are rough.
No separate long-range electric term is added to the phonons, so the splitting of longitudinal from transverse optical modes is missing at Γ and rough near it.
Values above room temperature assume that the phase survives.

Wall time and hardware
The relaxation and the phonons at rest, under strain and at each volume, with their tests, in the learned potential, for S721 (24 atoms in the cell): 7 s on one H100 and 20 CPU cores, both shared with up to five other calculations.


The route over volume fits a parabola to the phonons' free energy and entropy. On the same volumes, other polynomials give:
| T (K) | Fit | Volume expansion (10⁻⁶/K) | Bulk modulus (GPa) |
| --- | --- | --- | --- |
| 300 | Parabola, as above | 85.9 | 17.8 |
| 300 | Cubic | 93.7 | 16.4 |
| 300 | Quartic | 93.7 | 15.7 |
| 400 | Parabola, as above | 79.4 | 18.1 |
| 400 | Cubic | 97.2 | 15.2 |
| 400 | Quartic | 212.3 | 7.1 |


The quasi-harmonic bulk modulus rises on warming here, which is suspect. The scan over volume keeps the shape of least static
  energy at each volume, and not that of least free energy. In another structure, where that was tested by freeing all six
  strains, it had left the expansion above 300 K too low. So the quasi-harmonic values are rough, most of all when hot.

Further known sources of error: the form of the fit or interpolation.